# Adsorption by DFT for S52: Sn5PbCO4

Its self-consistent runs, the preliminary ones and those for corrections included. Energies and band edges depend on the cutoff and k-points, and different programs and functionals share no zero. A gap that is reported also takes in k-points off these meshes
| Program | Functional | Cutoff (eV) | Cell | Å³/atom | k-points | Energy (eV) | Band edges on its mesh (eV) | Pressure (GPa) | Largest force (eV/Å) |
| --- | --- | --- | --- | --- | --- | --- | --- | --- | --- |
| Our DFT code | r2scan+rvv10 | 500 | Pb4Sn20C4O16 | 21.189 | 7 | −178495.88803 |  | −0.292 | 0.1402 |
| Our DFT code | r2scan+rvv10 | 500 | Pb4Sn20C4O16 | 21.281 | 26 | −178495.96953 |  | −0.000 | 0.0083 |
| Our DFT code | r2scan+rvv10 | 500 | Pb4Sn20C4O16 | 21.280 | 26 | −178495.96962 |  | −0.001 | 0.0019 |
| Our DFT code | r2scan+rvv10 | 500 | Pb4Sn20C4O16 | 21.320 | 55 | −178495.91208 |  | 0.003 | 0.0088 |
| Our DFT code | r2scan+rvv10 | 500 | Sn20O16C4Pb4 | 39.648 | 11 | −178494.14613 |  | 0.005 | 0.9208 |
| Our DFT code | r2scan+rvv10 | 500 | Sn20O16C4Pb4 | 39.648 | 11 | −178494.17868 |  | 0.003 | 0.9255 |
| Our DFT code | r2scan+rvv10 | 500 | Sn20O16C4Pb4 | 39.648 | 11 | −178494.22077 |  | −0.037 | 0.3636 |
| Our DFT code | r2scan+rvv10 | 500 | Sn20O16C4Pb4S1 | 38.767 | 5 | −179399.90300 |  | 0.109 | 0.9191 |
| Our DFT code | r2scan+rvv10 | 500 | Sn20O16C4Pb4 | 39.648 | 5 | −178494.13196 |  | 0.012 | 0.9233 |
| Our DFT code | r2scan+rvv10 | 500 | Sn20O16C4Pb4S1 | 38.767 | 5 | −179399.02568 |  | −0.142 | 0.5952 |
| Our DFT code | r2scan+rvv10 | 500 | Sn20O16C4Pb4 | 39.648 | 5 | −178494.17233 |  | −0.028 | 0.3559 |
| Our DFT code | r2scan+rvv10 | 500 | Sn20O16C4Pb4S1 | 38.767 | 5 | −179399.15940 |  | −0.075 | 0.4996 |
| Our DFT code | r2scan+rvv10 | 500 | Sn20O16C4Pb4S1 | 38.767 | 5 | −179399.81576 |  | 0.162 | 0.9462 |
| Our DFT code | r2scan+rvv10 | 500 | Sn20O16C4Pb4S1 | 38.767 | 5 | −179399.80122 |  | 0.279 | 0.9098 |
| Our DFT code | r2scan+rvv10 | 500 | Sn20O16C4Pb4S1 | 38.767 | 5 | −179399.59764 |  | 0.277 | 0.9528 |
| Our DFT code | r2scan+rvv10 | 500 | Sn20O16C4Pb4S1 | 38.767 | 7 | −179400.06139 |  | 0.205 | 0.9271 |
| Our DFT code | r2scan+rvv10 | 500 | Sn20O16C4Pb4 | 39.648 | 7 | −178494.18787 |  | 0.007 | 0.9248 |
| Our DFT code | r2scan+rvv10 | 500 | Sn20O16C4Pb4S1 | 38.767 | 7 | −179399.94457 |  | 0.269 | 0.9543 |
| Our DFT code | r2scan+rvv10 | 500 | Sn20O16C4Pb4S1 | 38.767 | 7 | −179399.91194 |  | 0.340 | 0.9074 |
| Our DFT code | r2scan+rvv10 | 500 | Sn20O16C4Pb4S1 | 38.767 | 16 | −179400.02061 |  | 0.212 | 0.9240 |
| Our DFT code | r2scan+rvv10 | 500 | Sn20O16C4Pb4 | 39.648 | 16 | −178494.18105 |  | 0.004 | 0.9243 |
| Our DFT code | r2scan+rvv10 | 500 | Sn20O16C4Pb4 | 39.648 | 7 | −178494.19083 |  | 0.020 | 0.9259 |
| Our DFT code | r2scan+rvv10 | 500 | Sn20O18C4Pb4H1 | 37.117 | 5 | −179642.58903 |  | 0.009 | 0.9252 |
| Our DFT code | r2scan+rvv10 | 500 | Sn20O18C4Pb4H1 | 37.117 | 5 | −179642.55794 |  | −0.135 | 0.7919 |
| Our DFT code | r2scan+rvv10 | 500 | Sn20O18C4Pb4H1 | 37.117 | 5 | −179642.64356 |  | −0.114 | 0.5818 |
| Our DFT code | r2scan+rvv10 | 500 | Sn20O18C4Pb4H1 | 37.117 | 5 | −179642.57548 |  | −0.161 | 0.9096 |
| Our DFT code | r2scan+rvv10 | 500 | Sn20O18C4Pb4H1 | 37.117 | 5 | −179642.65521 |  | −0.042 | 0.6330 |
| Our DFT code | r2scan+rvv10 | 500 | Sn20O18C4Pb4H1 | 37.117 | 5 | −179642.42105 |  | 0.204 | 0.9305 |
| Our DFT code | r2scan+rvv10 | 500 | Sn20O18C4Pb4H1 | 37.117 | 7 | −179642.75602 |  | 0.046 | 0.5669 |
| Our DFT code | r2scan+rvv10 | 500 | Sn20O16C4Pb4 | 39.648 | 7 | −178494.22914 |  | −0.033 | 0.3678 |
| Our DFT code | r2scan+rvv10 | 500 | Sn20O18C4Pb4H1 | 37.117 | 7 | −179642.76791 |  | 0.024 | 0.5902 |
| Our DFT code | r2scan+rvv10 | 500 | Sn20O18C4Pb4H1 | 37.117 | 7 | −179642.67908 |  | 0.043 | 0.5670 |
| Our DFT code | r2scan+rvv10 | 500 | Sn20O18C4Pb4H1 | 37.117 | 16 | −179642.74848 |  | 0.024 | 0.6040 |
| Our DFT code | r2scan+rvv10 | 500 | Sn20O16C4Pb4 | 39.648 | 16 | −178494.22135 |  | −0.036 | 0.3636 |
| Our DFT code | r2scan+rvv10 | 500 | Sn20O16C4Pb4 | 39.648 | 7 | −178494.22908 |  | −0.033 | 0.3868 |
| Our DFT code | r2scan+rvv10 | 500 | S1H2 | 650.000 | 1 | −937.20961 | −6.3778 −0.1896 | 0.000 | 0.0004 |
| Our DFT code | r2scan+rvv10 | 500 | H2 | 975.000 | 1 | −31.80139 | −10.7587 0.1264 | 0.000 | 0.0089 |
| Our DFT code | r2scan+rvv10 | 500 | O1H2 | 650.000 | 1 | −599.93122 | −7.5152 −0.2824 | −0.000 | 0.0027 |

Further known sources of error: the slab's atoms that were held still.
